# Phonons of Cu3Cl4 in DFT: Na13Li5Cu4Ag2Cl24

Calculated with VASP (r²SCAN+rVV10) and phonopy.

## The displacements

| Run | Atom | Displacement (Å) | Energy above the undisplaced cell (meV) | Restoring force over displacement (eV/Å²) | Electronic steps |
| --- | --- | --- | --- | --- | --- |
| 1 | Cl 1 | 0.0000 −0.0200 0.0000 | 1.15 | 5.478 | 27 |
| 2 | Cl 1 | 0.0081 −0.0081 −0.0164 | 1.29 | 5.757 | 27 |
| 3 | Cu 33 | 0.0081 −0.0081 −0.0164 | 0.94 | 4.645 | 26 |
| 4 | Cu 41 | 0.0081 −0.0081 −0.0164 | 0.99 | 4.646 | 26 |
| 5 | Cl 1 | 0.0000 0.0200 0.0000 | 1.18 | 5.515 | 27 |
| 6 | Cl 1 | −0.0081 0.0081 0.0164 | 1.22 | 6.151 | 26 |
| 7 | Cu 33 | −0.0081 0.0081 0.0164 | 0.90 | 4.282 | 26 |
| 8 | Cu 41 | −0.0081 0.0081 0.0164 | 0.96 | 4.275 | 27 |

## The run that the report quotes

```
DAV:  21    -0.477016957005E+03   -0.13388E-03   -0.42267E-04 22488   0.138E-01    0.120E-01
DAV:  22    -0.477017042722E+03   -0.85717E-04   -0.18657E-04 21796   0.107E-01    0.757E-02
DAV:  23    -0.477017080953E+03   -0.38231E-04   -0.90140E-05 21476   0.616E-02    0.445E-02
DAV:  24    -0.477017102274E+03   -0.21320E-04   -0.54136E-05 21400   0.521E-02    0.302E-02
DAV:  25    -0.477017113045E+03   -0.10772E-04   -0.35795E-05 20076   0.387E-02    0.191E-02
DAV:  26    -0.477017115641E+03   -0.25954E-05   -0.16087E-05 16056   0.218E-02    0.152E-02
DAV:  27    -0.477017115334E+03    0.30695E-06   -0.35517E-06 11004   0.114E-02
   1 F= -.47701712E+03 E0= -.47690455E+03  d E =-.225133E+00  mag=     7.4775
```

```
  FREE ENERGIE OF THE ION-ELECTRON SYSTEM (eV)
  ---------------------------------------------------
  free  energy   TOTEN  =      -477.01711533 eV

  energy  without entropy=     -476.79198186  energy(sigma->0) =     -476.90454860
 POSITION                                       TOTAL-FORCE (eV/Angst)
 -----------------------------------------------------------------------------------
      1.27228     -3.91645     -3.96022         0.023150     -0.110640      0.029508
      1.27228     -9.14517     -3.96022        -0.000335      0.000637      0.004644
     -3.93645     -3.93645     -3.96022        -0.000442     -0.000367      0.004537
     -3.93645     -9.14517     -3.96022        -0.000026      0.000078      0.004327
      3.87664     -6.54081     -9.19954        -0.000372     -0.000495      0.004045
      3.87664    -11.74953     -9.19954        -0.000483     -0.000147      0.004654
     -1.33208     -6.54081     -9.19954        -0.000166      0.000048      0.004407
     -1.33208    -11.74953     -9.19954        -0.000289      0.000201      0.004679
     -1.27228     -6.48100     -3.96022         0.002607      0.003450      0.005054
     -1.27228    -11.68973     -3.96022        -0.009276      0.007873      0.003944
     -6.48100     -6.48100     -3.96022        -0.009139      0.008425      0.004324
     -6.48100    -11.68973     -3.96022         0.007696      0.008607      0.006978
      1.33208     -9.08536     -9.19954        -0.000677     -0.000182      0.004720
      1.33208    -14.29409     -9.19954        -0.000121      0.000046      0.004360
     -3.87664     -9.08536     -9.19954        -0.000097      0.000156      0.004426
     -3.87664    -14.29409     -9.19954         0.000056     -0.000103      0.004108
     -3.87664     -1.33208     -1.27910        -0.000068     -0.000506     -0.004307
     -3.87664     -6.54081     -1.27910        -0.000056     -0.000525     -0.004241
     -9.08536     -1.33208     -1.27910         0.000706      0.007758      0.003599
     -9.08536     -6.54081     -1.27910         0.002059      0.007669     -0.013075
     -1.27228     -3.93645     -6.51842        -0.000657     -0.000269     -0.004949
     -1.27228     -9.14517     -6.51842         0.000165     -0.000046     -0.004416
     -6.48100     -3.93645     -6.51842         0.000395      0.001726     -0.004462
     -6.48100     -9.14517     -6.51842         0.000517     -0.000055     -0.004189
     -1.33208     -3.87664     -1.27910        -0.000740      0.001878     -0.003921
     -1.33208     -9.08536     -1.27910        -0.000081      0.000388     -0.004584
     -6.54081     -3.87664     -1.27910        -0.002195      0.001694     -0.006853
     -6.54081     -9.08536     -1.27910        -0.000125      0.000307     -0.004839
      1.27228     -6.48100     -6.51842         0.000603      0.003586     -0.001683
      1.27228    -11.68973     -6.51842        -0.000551      0.007605     -0.013522
     -3.93645     -6.48100     -6.51842        -0.000258     -0.000076     -0.004535
     -3.93645    -11.68973     -6.51842        -0.000768     -0.000041     -0.004812
      0.00000      0.00000      0.00000         0.001074     -0.000365     -0.000398
      0.00000     -5.20872      0.00000         0.000187      0.000482      0.000953
     -5.20872      0.00000      0.00000        -0.000171      0.000210      0.000109
     -5.20872     -5.20872      0.00000         0.000392     -0.000051     -0.000077
      2.60436     -2.60436     -5.23932         0.025713      0.021646     -0.024699
      2.60436     -7.81309     -5.23932        -0.000529     -0.001059      0.000109
     -2.60436     -2.60436     -5.23932         0.000754      0.000196     -0.000051
     -2.60436     -7.81309     -5.23932        -0.000203     -0.000303     -0.000423
      0.00000     -2.60436     -2.61966        -0.029955      0.015213      0.025092
      0.00000     -7.81309     -2.61966        -0.006806     -0.008640     -0.000770
     -5.20872     -2.60436     -2.61966        -0.007417     -0.006883     -0.000226
     -5.20872     -7.81309     -2.61966        -0.006229     -0.007989      0.001591
      2.60436     -5.20872     -7.85898        -0.007612     -0.007527     -0.000424
      2.60436    -10.41745     -7.85898        -0.008032     -0.007860      0.000603
     -2.60436     -5.20872     -7.85898        -0.006614     -0.007380      0.000306
     -2.60436    -10.41745     -7.85898        -0.006723     -0.007490     -0.000159
     -2.60436     -5.20872     -2.61966         0.006853      0.006945     -0.000515
     -2.60436    -10.41745     -2.61966         0.007770      0.006466     -0.001307
     -7.81309     -5.20872     -2.61966        -0.011654      0.021679     -0.018861
     -7.81309    -10.41745     -2.61966         0.008420      0.005257      0.000645
      0.00000     -7.81309     -7.85898         0.006830      0.006711     -0.000279
      0.00000    -13.02181     -7.85898         0.007372      0.007383      0.000597
     -5.20872     -7.81309     -7.85898         0.007526      0.007126      0.000128
     -5.20872    -13.02181     -7.85898         0.008023      0.007552      0.000131
 -----------------------------------------------------------------------------------
    total drift:                                0.011490     -0.012169     -0.002537
```

## Frequencies at the wave vectors that the supercell holds, in THz

(0.500, 0.500, 0.000): 1.15 1.19 1.26 1.32 1.36 1.61 1.97 2.44 2.99 5.31 5.35 5.45 6.16 6.86 6.90 6.92 7.15 7.54 8.05 8.09 8.39

(0.500, 0.000, 0.500): 1.22 1.40 1.59 1.74 1.80 1.84 2.27 2.34 2.56 5.08 5.48 5.52 5.92 6.85 7.03 7.32 7.36 7.48 7.63 7.98 8.11

(0.000, 0.000, 0.500): 1.40 1.40 1.54 1.54 1.70 2.03 2.09 2.09 2.24 5.20 5.64 5.64 5.74 6.75 6.75 7.53 7.56 7.56 7.58 7.87 8.19
